# Tests for magnetic moments: CeTm3Ga2

CeTm3Ga2 is treated as an alloy, with no charges.

Our DFT code, spin-polarised r²SCAN+U with U in eV of Ce 3.11 (matched to HSE06), Tm 4.66 (matched to HSE06), polymorph S304, seeded moments: free atoms (some lines and columns)
Crystal: 48 atoms, lattice volume = 1201.252 Å³
Starting moments: Σ|m| = 56 μB on 32 of 48 sites
Starting moments: Σ|m| = 56 μB on 32 of 48 sites; this step starts from the density that it was given
SCF iter   1: F=-422806.453228 eV  dr2=6.96e2  M=8.557 μB ∫|m|=8.571 μB
SCF iter   2: F=-399181.970862 eV  dr2=2.41e4  M=169.500 μB ∫|m|=170.508 μB
SCF iter  34: F=-423507.972927 eV  dr2=9.59e0  M=36.037 μB ∫|m|=63.144 μB
SCF iter   3: F=-423516.118043 eV  dr2=1.52e-5  M=37.446 μB ∫|m|=65.174 μB
SCF converged after 63 iterations
Magnetization: 37.4465 μB (446.7233 up, 409.2767 down)
Absolute magnetization: 64.9583 μB (∫|ρ↑−ρ↓|, with the PAW one-centre terms)
E sigma→0 (E₀):  -423516.043268 eV
SCF converged after 66 iterations (63 of them on 548 bands)
Magnetization: 37.4459 μB (446.7230 up, 409.2770 down)
Absolute magnetization: 64.9545 μB (∫|ρ↑−ρ↓|, with the PAW one-centre terms)
E sigma→0 (E₀):  -423516.043238 eV

Our DFT code, spin-polarised r²SCAN+U with U in eV of Ce 3.11 (matched to HSE06), Tm 4.66 (matched to HSE06), polymorph S304, seeded moments: nominal charges (some lines and columns)
Crystal: 48 atoms, lattice volume = 1201.252 Å³
Starting moments: Σ|m| = 53.2 μB on 32 of 48 sites
Starting moments: Σ|m| = 53.2 μB on 32 of 48 sites; this step starts from the density that it was given
SCF iter   1: dr2=1.23e2  M=61.042 μB ∫|m|=61.637 μB
SCF iter   2: dr2=1.20e2  M=42.476 μB ∫|m|=44.003 μB
SCF iter  27: F=-423516.188407 eV  dr2=2.45e-4  M=64.532 μB ∫|m|=67.179 μB
SCF iter   5: F=-423516.225592 eV  dr2=1.60e-6  M=64.600 μB ∫|m|=67.291 μB
SCF converged after 47 iterations
Magnetization: 64.6008 μB (460.3004 up, 395.6996 down)
Absolute magnetization: 67.0796 μB (∫|ρ↑−ρ↓|, with the PAW one-centre terms)
E sigma→0 (E₀):  -423516.151029 eV
SCF converged after 52 iterations (47 of them on 546 bands)
Magnetization: 64.6002 μB (460.3001 up, 395.6999 down)
Absolute magnetization: 67.0787 μB (∫|ρ↑−ρ↓|, with the PAW one-centre terms)
E sigma→0 (E₀):  -423516.151014 eV

Our DFT code, spin-polarised r²SCAN+U with U in eV of Ce 3.11 (matched to HSE06), Tm 4.66 (matched to HSE06), polymorph S304, seeded moments: last state (some lines and columns)
Crystal: 48 atoms, lattice volume = 1201.252 Å³
Starting moments: Σ|m| = 51.71 μB on 32 of 48 sites
Starting moments: Σ|m| = 51.71 μB on 32 of 48 sites; this step starts from the density that it was given
SCF iter   1: dr2=8.72e1  M=52.887 μB ∫|m|=53.225 μB
SCF iter   2: dr2=1.19e2  M=48.952 μB ∫|m|=49.399 μB
SCF iter  29: F=-422941.137248 eV  dr2=5.72e2  M=47.729 μB ∫|m|=49.935 μB
SCF iter   4: F=-423516.189738 eV  dr2=8.48e-6  M=60.503 μB ∫|m|=67.037 μB
SCF converged after 52 iterations
Magnetization: 60.5039 μB (458.2520 up, 397.7480 down)
Absolute magnetization: 66.8265 μB (∫|ρ↑−ρ↓|, with the PAW one-centre terms)
E sigma→0 (E₀):  -423516.111764 eV
SCF converged after 56 iterations (52 of them on 545 bands)
Magnetization: 60.5031 μB (458.2515 up, 397.7485 down)
Absolute magnetization: 66.8251 μB (∫|ρ↑−ρ↓|, with the PAW one-centre terms)
E sigma→0 (E₀):  -423516.111756 eV
